# A search for the full decomposition for S1: Cs2SrRhCl7

Its self-consistent runs, the preliminary ones and those for corrections included. Energies and band edges depend on the cutoff and k-points, and different programs and functionals share no zero
| Program | Functional | Cutoff (eV) | Cell | Å³/atom | k-points | Energy (eV) | Pressure (GPa) | Largest force (eV/Å) |
| --- | --- | --- | --- | --- | --- | --- | --- | --- |
| VASP | r2scan+rvv10 (spin) | 500 | Cs6Rh4Cl18 | 29.242 | 3 | −397.19080 |  | 0.3957 |
| VASP | r2scan+rvv10 | 600 | Cs6Rh4Cl18 | 27.914 | 3 | −397.41655 | 0.009 | 0.0107 |
| VASP | r2scan+rvv10 | 600 | Cs6Rh4Cl18 | 27.914 | 10 | −397.41711 | 0.053 | 0.0110 |
| VASP | r2scan+rvv10 (spin) | 500 | Sr8Cs4Cl20 | 29.747 | 5 | −465.35392 |  | 0.0414 |
| VASP | r2scan+rvv10 | 600 | Sr8Cs4Cl20 | 28.901 | 3 | −465.44732 | 0.005 | 0.0069 |
| VASP | r2scan+rvv10 | 600 | Sr8Cs4Cl20 | 28.901 | 11 | −465.45145 | 0.061 | 0.0065 |
| VASP | r2scan+rvv10 (spin) | 500 | Sr10Rh4 | 33.797 | 6 | −289.66973 |  | 0.1261 |
| VASP | r2scan+rvv10 | 600 | Sr10Rh4 | 33.518 | 8 | −289.71465 | 0.037 | 0.0107 |
| VASP | r2scan+rvv10 | 600 | Sr10Rh4 | 33.518 | 31 | −289.72930 | 0.052 | 0.0098 |
| VASP | r2scan+rvv10 (spin) | 500 | Sr2Rh4 | 18.925 | 8 | −132.27937 |  | 0.0000 |
| VASP | r2scan+rvv10 | 600 | Sr2Rh4 | 18.703 | 8 | −132.31723 | 0.112 | 0.0000 |
| VASP | r2scan+rvv10 (spin) | 500 | Sr2Rh4 | 18.703 | 16 | −132.44181 |  | 0.0000 |
| VASP | r2scan+rvv10 | 500 | Sr2Rh4 | 18.703 | 16 | −132.37917 |  | 0.0000 |
| VASP | r2scan+rvv10 (spin) | 600 | Sr2Rh4 | 18.703 | 22 | −132.46047 | 0.335 | 0.0000 |
| VASP | r2scan+rvv10 (spin) | 600 | Sr2Rh4 | 18.703 | 22 | −132.46047 | 0.329 | 0.0000 |
| VASP | r2scan+rvv10 (spin) | 500 | Sr2Rh4 | 18.703 | 16 | −132.44179 |  | 0.0000 |
| VASP | r2scan+rvv10 (spin) | 500 | Sr2Rh4 | 18.703 | 30 | −132.37971 |  | 0.0000 |
| VASP | r2scan+rvv10 (spin) | 500 | Sr4Rh8 | 18.703 | 20 | −264.75749 |  | 0.0000 |
| VASP | r2scan+rvv10 (spin) | 500 | Sr4Rh8 | 18.703 | 20 | −264.75747 |  | 0.0000 |
| VASP | r2scan+rvv10 (spin) | 600 | Sr2Rh4 | 18.703 | 22 | −132.46047 | 0.319 | 0.0000 |
